# Phonons of Cs3Li2Cl5 in DFT: Cs8Na8LiGaCuAgCl20

Calculated with VASP (r²SCAN+rVV10) and phonopy.

## The displacements

| Run | Atom | Displacement (Å) | Energy above the undisplaced cell (meV) | Restoring force over displacement (eV/Å²) | Electronic steps |
| --- | --- | --- | --- | --- | --- |
| 1 | Cs 1 | −0.0003 0.0000 0.0200 | 0.45 | 1.815 | 11 |
| 2 | Cs 1 | −0.0192 0.0000 −0.0055 | 0.33 | 1.712 | 11 |
| 3 | Cs 1 | −0.0087 −0.0173 0.0049 | 0.41 | 1.814 | 11 |
| 4 | Cs 11 | −0.0087 −0.0173 0.0049 | 0.42 | 2.060 | 11 |
| 5 | Cs 11 | −0.0003 0.0000 0.0200 | 0.30 | 1.838 | 11 |
| 6 | Li 16 | −0.0003 0.0000 0.0200 | 0.80 | 2.962 | 11 |
| 7 | Li 16 | −0.0192 0.0000 −0.0055 | 0.54 | 1.562 | 11 |
| 8 | Li 16 | −0.0087 −0.0173 0.0049 | 0.95 | 3.138 | 11 |
| 9 | Cl 26 | −0.0003 0.0000 0.0200 | 0.59 | 3.824 | 11 |
| 10 | Cl 26 | −0.0192 0.0000 −0.0055 | 0.92 | 3.833 | 11 |
| 11 | Cl 26 | −0.0087 −0.0173 0.0049 | 0.58 | 2.146 | 11 |
| 12 | Cl 31 | −0.0003 0.0000 0.0200 | 0.41 | 1.662 | 11 |
| 13 | Cl 31 | −0.0192 0.0000 −0.0055 | 0.30 | 1.755 | 13 |
| 14 | Cl 31 | −0.0087 −0.0173 0.0049 | 0.47 | 3.437 | 11 |
| 15 | Cl 46 | −0.0087 −0.0173 0.0049 | 0.31 | 1.511 | 11 |
| 16 | Cl 46 | −0.0003 0.0000 0.0200 | 0.24 | 1.627 | 11 |
| 17 | Cs 1 | 0.0003 0.0000 −0.0200 | 0.32 | 1.813 | 11 |
| 18 | Cs 1 | 0.0192 0.0000 0.0055 | 0.40 | 1.720 | 14 |
| 19 | Cs 1 | 0.0087 0.0173 −0.0049 | 0.35 | 1.804 | 14 |
| 20 | Cs 11 | 0.0087 0.0173 −0.0049 | 0.44 | 2.080 | 11 |
| 21 | Cs 11 | 0.0003 0.0000 −0.0200 | 0.42 | 1.836 | 14 |
| 22 | Li 16 | 0.0003 0.0000 −0.0200 | 0.56 | 2.490 | 11 |
| 23 | Li 16 | 0.0192 0.0000 0.0055 | 0.70 | 3.497 | 11 |
| 24 | Li 16 | 0.0087 0.0173 −0.0049 | 0.73 | 4.021 | 11 |
| 25 | Cl 26 | 0.0003 0.0000 −0.0200 | 0.99 | 3.790 | 14 |
| 26 | Cl 26 | 0.0192 0.0000 0.0055 | 0.63 | 3.696 | 14 |
| 27 | Cl 26 | 0.0087 0.0173 −0.0049 | 0.32 | 2.146 | 11 |
| 28 | Cl 31 | 0.0003 0.0000 −0.0200 | 0.28 | 1.664 | 11 |
| 29 | Cl 31 | 0.0192 0.0000 0.0055 | 0.43 | 1.748 | 11 |
| 30 | Cl 31 | 0.0087 0.0173 −0.0049 | 0.97 | 3.584 | 11 |
| 31 | Cl 46 | 0.0087 0.0173 −0.0049 | 0.34 | 1.532 | 11 |
| 32 | Cl 46 | 0.0003 0.0000 −0.0200 | 0.39 | 1.629 | 11 |

## The run that the report quotes

```
DAV:   5    -0.689911303062E+03   -0.85566E-04   -0.13804E-03   520   0.915E-02    0.310E-01
DAV:   6    -0.689911635688E+03   -0.33263E-03   -0.80121E-04   536   0.700E-02    0.680E-02
DAV:   7    -0.689911403686E+03    0.23200E-03   -0.37862E-04   552   0.419E-02    0.467E-02
DAV:   8    -0.689911402264E+03    0.14213E-05   -0.57801E-05   568   0.177E-02    0.207E-02
DAV:   9    -0.689911385315E+03    0.16950E-04   -0.66150E-06   472   0.739E-03    0.141E-02
DAV:  10    -0.689911359808E+03    0.25507E-04   -0.15217E-05   504   0.125E-02    0.948E-03
DAV:  11    -0.689911360586E+03   -0.77804E-06   -0.12947E-05   496   0.618E-03
   1 F= -.68991136E+03 E0= -.68991136E+03  d E =-.240197E-35
```

```
  FREE ENERGIE OF THE ION-ELECTRON SYSTEM (eV)
  ---------------------------------------------------
  free  energy   TOTEN  =      -689.91136059 eV

  energy  without entropy=     -689.91136059  energy(sigma->0) =     -689.91136059
 POSITION                                       TOTAL-FORCE (eV/Angst)
 -----------------------------------------------------------------------------------
    -10.05356     -6.75390      9.39559         0.002850     -0.003561      0.029176
     -7.63483     -6.75390      6.02991        -0.007947      0.001195      0.009027
     -5.21610     -6.75390      2.66423         0.009534      0.001553     -0.011435
    -14.75206     -6.75390      6.01847         0.009701     -0.002432      0.003734
    -12.33332     -6.75390      2.65278         0.003885      0.001183     -0.021583
     -6.49495     -5.11954      9.40131         0.009536      0.002344     -0.006843
     -4.07622     -5.11954      6.03563         0.001433      0.001497      0.005125
    -13.47321     -5.11954     -0.71862         0.011749      0.000895     -0.011481
    -11.19344     -5.11954      6.02419         0.020428     -0.002781      0.010728
     -8.77471     -5.11954      2.65850         0.006227     -0.000123     -0.006561
     -9.35349     -5.76551      7.36607         0.002086      0.014567     -0.069548
     -6.93449     -5.76551      3.98039        -0.002251      0.004137      0.010136
     -4.65473     -5.76551     10.72319         0.000316      0.003769      0.006842
    -14.05172     -5.76551      3.96894         0.000064      0.003752      0.006787
    -11.63298     -5.76551      0.60326        -0.002101      0.003605      0.010030
    -10.16325     -9.05473      9.31222        -0.004420     -0.007716     -0.001968
     -7.74452     -9.05473      5.94654        -0.004813     -0.001987     -0.003114
     -5.32579     -9.05473      2.58086        -0.003642     -0.004315     -0.002507
    -14.86175     -9.05473      5.93509        -0.003321     -0.004404     -0.003049
    -12.44302     -9.05473      2.56941        -0.003415     -0.003960     -0.002201
     -8.07437     -6.10792      0.60898         0.004044     -0.005799      0.020825
     -5.79461     -6.10792      7.35179        -0.000340     -0.004485      0.004382
     -3.37587     -6.10792      3.98611        -0.001497     -0.004023      0.007784
    -12.91183     -6.10792      7.34035        -0.000893     -0.004723      0.004249
    -10.49310     -6.10792      3.97467         0.004299     -0.002892      0.020045
     -6.60464     -2.81871      9.31795        -0.002756      0.005078     -0.003113
     -4.18591     -2.81871      5.95227        -0.004011      0.003826     -0.002978
     -1.76717     -2.81871      2.58658        -0.004200      0.004440     -0.003098
    -11.30313     -2.81871      5.94082        -0.001482      0.001074     -0.003031
     -8.88440     -2.81871      2.57514        -0.003613      0.003938     -0.001472
     -1.81914      0.00000      7.65234        -0.000707     -0.000571      0.004103
    -11.21613      0.00000      0.89809        -0.001199      0.000445      0.004128
     -8.79740      0.00000     -2.46759        -0.000723     -0.000182      0.003330
     -6.51763      0.00000      4.27521        -0.001134     -0.000758      0.003885
     -4.09890      0.00000      0.90953        -0.000824      0.000001      0.004040
     -7.71137     -2.94516      5.97089        -0.003121     -0.001153     -0.001018
     -5.29264     -2.94516      2.60521        -0.001975      0.000460     -0.003917
     -3.01287     -2.94516      9.34802        -0.002543      0.000406     -0.003171
    -12.40986     -2.94516      2.59377        -0.002245      0.000698     -0.004353
     -9.99113     -2.94516     -0.77192        -0.003042      0.002949      0.000204
     -6.57149     -8.92828      9.34229        -0.003302      0.000107     -0.003017
    -15.96848     -8.92828      2.58804        -0.001865     -0.001139     -0.003304
    -13.68871     -8.92828      9.33085        -0.001569     -0.000592     -0.003291
    -11.26998     -8.92828      5.96517        -0.002927     -0.002129     -0.001799
     -8.85125     -8.92828      2.59948        -0.001889     -0.001129     -0.005085
     -2.95373      0.00000      4.28479        -0.001283     -0.000175      0.003243
     -0.53500      0.00000      0.91911        -0.001146     -0.000496      0.003073
    -10.07096      0.00000      4.27335        -0.001348      0.000172      0.002589
     -7.65222      0.00000      0.90766        -0.001522     -0.000667      0.002616
     -5.37246      0.00000      7.65047        -0.001087      0.000099      0.002857
 -----------------------------------------------------------------------------------
    total drift:                                0.071364      0.013267      0.002348
```

## Frequencies at the wave vectors that the supercell holds, in THz

(0.200, −0.400, 0.400): 1.21 1.24 1.34 1.38 1.54 1.59 1.81 1.95 2.12 2.34 2.64 2.64 3.00 3.06 3.14 3.36 3.36 3.62 3.89 3.96 4.04 4.40 5.05 5.44 9.56 9.66 10.78 11.04 12.13 12.19

(−0.400, −0.200, 0.200): 1.30 1.35 1.51 1.53 1.81 1.82 1.92 1.95 2.06 2.68 2.71 2.84 3.05 3.18 3.54 3.58 3.61 3.76 3.84 3.98 4.05 4.55 5.39 5.83 9.33 9.41 10.80 11.21 11.84 11.96

Further known sources of error: the PAW files or their frozen cores; the phonons' missing dipole–dipole term.
